# Charges and bonding: BaMgZnCd2O5, polymorph S67

Calculated with VASP (r²SCAN+rVV10, r²SCAN and HSE06).

The nominal charges in BaMgZnCd2O5 are Ba +2, Mg +2, Zn +2, Cd +2 and O -2.

Charges and bonding of BaMgZnCd2O5 in polymorph S67
Structure: S67 (Pm), 60 atoms
Method: Bader basins of the density in r²SCAN with rVV10, by critic2

Bader charges (e) and basin volumes (Å³), as each element's mean (± is the change with lighter settings and to HSE06, and at least 0.01)
Ba: +1.52 ± 0.02, nominal charge +2, volume 22.3, sites from +1.49 to +1.54
Mg: +1.67 ± 0.01, nominal charge +2, volume 5.0
Zn: +1.25 ± 0.02, nominal charge +2, volume 10.0, sites from +1.23 to +1.27
Cd: +1.20 ± 0.02, nominal charge +2, volume 14.6, sites from +1.15 to +1.24
O: -1.37 ± 0.01, nominal charge -2, volume 13.9, sites from -1.56 to -1.23
Nominal charges are assumed with the formula, for every polymorph alike, and need not be this structure's oxidation states

Hirshfeld charges (e), as each element's mean
Ba +0.33, Mg +0.24, Zn +0.41, Cd +0.43, O -0.37

Least density on the line between neighbours (e/Å³), as a mean, with their mean distance and the ELF there
Zn–O: 0.53 at 2.04 Å, ELF 0.18
Cd–O: 0.38 at 2.31 Å, ELF 0.14
Mg–O: 0.29 at 2.08 Å, ELF 0.54
Ba–O: 0.19 at 2.80 Å, ELF 0.09
Mg–Zn: 0.11 at 2.90 Å, ELF 0.07
Ba–Zn: 0.10 at 3.19 Å, ELF 0.05
Cd–Cd: 0.10 at 3.26 Å, ELF 0.06
Ba–Cd: 0.07 at 3.54 Å, ELF 0.04
Only the outer shell of Mg counts in this ELF, which raises it beside that element even where a bond is ionic. A high value there doesn't show covalent bonding.

Range of the smooth density's electrostatic energy at the nuclei, among each element's sites (eV; not core levels: no exchange, correlation or one-centre terms)
Ba 0.16, Mg 0.19, Zn 0.22, Cd 0.63, O 1.92

Wall time and hardware
Rough PBE steps, only to start the orbitals (for the charges; the 2 starts that it took to settle the electrons), in VASP at 600 eV, 60 atoms of S67 (Pm), 9 k-points, 288 bands: 2411 s on 16 CPU cores (AMD EPYC)
r²SCAN+rVV10, self-consistent (for the charges; the 2 passes that it took to settle the electrons), in VASP at 600 eV, 60 atoms of S67 (Pm), 9 k-points, 288 bands: 11895 s on 16 CPU cores (AMD EPYC)
r²SCAN+rVV10, ELF of converged orbitals (for the charges), in VASP at 600 eV, 60 atoms of S67 (Pm), 9 k-points, 288 bands: 16 s on 16 CPU cores (AMD EPYC)
Rough PBE steps, only to start the orbitals (for the charges' error bars; the 2 starts that it took to settle the electrons), in VASP at 500 eV, 60 atoms of S67 (Pm), 4 k-points, 288 bands: 807 s on 16 CPU cores (AMD EPYC)
r²SCAN, self-consistent (for the charges' error bars; the 2 passes that it took to settle the electrons), in VASP at 500 eV, 60 atoms of S67 (Pm), 4 k-points, 288 bands: 3209 s on 16 CPU cores (AMD EPYC)
HSE06, self-consistent from converged r²SCAN orbitals (for the charges' error bars), in VASP at 500 eV, 60 atoms of S67 (Pm), 4 k-points, 248 bands: 3848 s on 16 CPU cores (AMD EPYC)
Bader basins in critic2, 60 atoms of S67 (Pm), grid 60×80×900: 15.4 s with 16 CPU threads (AMD EPYC)
Hirshfeld charges in critic2, 60 atoms of S67 (Pm), grid 60×80×900: 33.4 s with 16 CPU threads (AMD EPYC)
